# Excerpts of the magnetic runs: Fe5Pd4O2F14 (part 1 of 5)

The nominal charges in Fe5Pd4O2F14 are Fe +2, Pd +2, O -2 and F -1.

Starting structure, polymorph S2, as r²SCAN+rVV10 relaxed it
atoms  volume (Å³ an atom)
50     13.622

Our DFT code, linear response in r²SCAN+U, polymorph S2, in a first state, with U in = Fe 4.0 eV, Pd 4.0 eV, cell repeated 1×1×1
Crystal: 50 atoms, lattice volume = 681.079 Å³
Fe (atom 32 and its equivalents): n₀ = 5.6490, χ₀ = -0.2361 eV⁻¹, χ = -0.1102 eV⁻¹, U = 4.794 eV
Fe (atom 33 and its equivalents): n₀ = 5.6488, χ₀ = -0.2359 eV⁻¹, χ = -0.1102 eV⁻¹, U = 4.793 eV
Fe (atom 34 and its equivalents): n₀ = 5.6488, χ₀ = -0.2358 eV⁻¹, χ = -0.1101 eV⁻¹, U = 4.793 eV
Fe (atom 35 and its equivalents): n₀ = 5.6488, χ₀ = -0.2359 eV⁻¹, χ = -0.1101 eV⁻¹, U = 4.792 eV
Fe (atom 36 and its equivalents): n₀ = 5.5567, χ₀ = -0.3409 eV⁻¹, χ = -0.1145 eV⁻¹, U = 5.671 eV
Fe (atom 37 and its equivalents): n₀ = 5.6234, χ₀ = -0.4216 eV⁻¹, χ = -0.1228 eV⁻¹, U = 5.736 eV
Fe (atom 38 and its equivalents): n₀ = 5.5572, χ₀ = -0.3463 eV⁻¹, χ = -0.1147 eV⁻¹, U = 5.695 eV
Fe (atom 39 and its equivalents): n₀ = 5.5577, χ₀ = -0.3461 eV⁻¹, χ = -0.1148 eV⁻¹, U = 5.689 eV
Fe (atom 40 and its equivalents): n₀ = 5.6246, χ₀ = -0.4195 eV⁻¹, χ = -0.1226 eV⁻¹, U = 5.736 eV
Fe (atom 41 and its equivalents): n₀ = 5.5583, χ₀ = -0.3512 eV⁻¹, χ = -0.1150 eV⁻¹, U = 5.713 eV
Pd (atom 42 and its equivalents): n₀ = 9.2440, χ₀ = -0.1978 eV⁻¹, χ = -0.1093 eV⁻¹, U = 4.012 eV
Pd (atom 43 and its equivalents): n₀ = 9.1889, χ₀ = -0.1955 eV⁻¹, χ = -0.1104 eV⁻¹, U = 3.869 eV
Pd (atom 44 and its equivalents): n₀ = 9.1893, χ₀ = -0.1956 eV⁻¹, χ = -0.1104 eV⁻¹, U = 3.869 eV
Pd (atom 45 and its equivalents): n₀ = 9.2442, χ₀ = -0.1977 eV⁻¹, χ = -0.1093 eV⁻¹, U = 4.014 eV
Pd (atom 46 and its equivalents): n₀ = 9.2454, χ₀ = -0.2059 eV⁻¹, χ = -0.1137 eV⁻¹, U = 3.874 eV
Pd (atom 47 and its equivalents): n₀ = 9.0753, χ₀ = -0.1792 eV⁻¹, χ = -0.1098 eV⁻¹, U = 3.474 eV
Pd (atom 48 and its equivalents): n₀ = 9.2455, χ₀ = -0.2060 eV⁻¹, χ = -0.1137 eV⁻¹, U = 3.872 eV
Pd (atom 49 and its equivalents): n₀ = 9.0753, χ₀ = -0.1792 eV⁻¹, χ = -0.1098 eV⁻¹, U = 3.474 eV

Our DFT code, linear response in r²SCAN+U, polymorph S2, in the lowest state of the search below, with U in = Fe 5.34 eV, Pd 3.81 eV, cell repeated 1×1×1
Crystal: 50 atoms, lattice volume = 681.079 Å³
The response gave no U.



Occupation-matrix control in r²SCAN+U, polymorph S2, Fe with 6 electrons: 9 of 9 starts converged (the shell has 5 high-spin fillings), and the lowest 9 are listed
start                         above lowest (eV an ion)  gap (eV)  moments (μB)
↑ z2 xz yz x2-y2 xy, ↓ xz     0.0000                    0.00      O |m| 0.12 to 0.12 F |m| 0.06 to 0.13 Fe |m| 3.97 to 4.17 Pd |m| 0.02 to 0.37
↑ z2 xz yz x2-y2 xy, ↓ xy     0.0006                    0.00      O |m| 0.12 to 0.12 F |m| 0.06 to 0.13 Fe |m| 3.97 to 4.17 Pd |m| 0.02 to 0.37
↑ z2 xz yz x2-y2 xy, ↓ z2     0.0006                    0.00      O |m| 0.12 to 0.12 F |m| 0.06 to 0.13 Fe |m| 3.97 to 4.17 Pd |m| 0.02 to 0.37
↑ z2 xz yz x2-y2 xy, ↓ yz     0.0085                    0.00      O |m| 0.12 to 0.13 F |m| 0.06 to 0.13 Fe |m| 3.97 to 4.17 Pd |m| 0.02 to 0.37
↑ z2 xz yz x2-y2 xy, ↓ x2-y2  0.0157                    0.00      O |m| 0.13 to 0.13 F |m| 0.07 to 0.13 Fe |m| 4.00 to 4.17 Pd |m| 0.13 to 0.30
↑ xz yz x2-y2 xy, ↓ yz xy     0.7588                    0.00      O |m| 0.10 to 0.11 F |m| 0.03 to 0.11 Fe |m| 0.29 to 4.16 Pd |m| 0.01 to 0.34
↑ z2 xz yz xy, ↓ yz xy        0.7648                    0.00      O |m| 0.10 to 0.11 F |m| 0.03 to 0.11 Fe |m| 0.30 to 4.17 Pd |m| 0.00 to 0.33
↑ xz yz xy, ↓ xz yz xy        1.9988                    0.00      Fe |m| 0.03 to 0.96 Pd |m| 0.01 to 0.16
↑ z2 yz xy, ↓ z2 yz xy        2.0196                    0.00      Fe |m| 0.11 to 0.92 Pd |m| 0.01 to 0.15

Occupation-matrix control in r²SCAN+U, polymorph S2, Pd with 8 electrons on six of the cell's eight Pd ions, over which the whole cell's energy is shared, while the others start as they last ended: 12 of 12 starts converged (the shell has 10 high-spin fillings), and the lowest 10 are listed
start                               above lowest (eV an ion)  gap (eV)  moments (μB)
↑ z2 xz yz x2-y2 xy, ↓ xz yz xy     0.0000                    0.00      O |m| 0.12 to 0.12 F |m| 0.06 to 0.13 Fe |m| 3.97 to 4.17 Pd |m| 0.02 to 0.37
↑ z2 xz yz x2-y2 xy, ↓ xz x2-y2 xy  0.0125                    0.00      O |m| 0.12 to 0.13 F |m| 0.06 to 0.13 Fe |m| 3.98 to 4.17 Pd |m| 0.01 to 0.37
↑ z2 xz yz x2-y2 xy, ↓ xz yz x2-y2  0.0245                    0.00      O |m| 0.13 to 0.13 F |m| 0.07 to 0.13 Fe |m| 4.00 to 4.17 Pd |m| 0.13 to 0.30
↑ z2 xz yz x2-y2 xy, ↓ yz x2-y2 xy  0.0245                    0.00      O |m| 0.13 to 0.13 F |m| 0.07 to 0.13 Fe |m| 4.00 to 4.17 Pd |m| 0.13 to 0.30
↑ z2 xz yz x2-y2 xy, ↓ z2 xz xy     0.0246                    0.00      O |m| 0.13 to 0.13 F |m| 0.07 to 0.13 Fe |m| 4.00 to 4.17 Pd |m| 0.13 to 0.30
↑ z2 xz yz x2-y2 xy, ↓ z2 xz x2-y2  0.0256                    0.00      O |m| 0.13 to 0.13 F |m| 0.07 to 0.13 Fe |m| 4.00 to 4.17 Pd |m| 0.13 to 0.30
↑ z2 xz yz x2-y2 xy, ↓ z2 xz yz     0.0263                    0.00      O |m| 0.13 to 0.13 F |m| 0.07 to 0.13 Fe |m| 4.00 to 4.17 Pd |m| 0.13 to 0.30
↑ z2 xz yz x2-y2 xy, ↓ z2 yz x2-y2  0.0263                    0.00      O |m| 0.13 to 0.13 F |m| 0.07 to 0.13 Fe |m| 4.00 to 4.17 Pd |m| 0.13 to 0.30
↑ z2 xz yz x2-y2 xy, ↓ z2 x2-y2 xy  0.0263                    0.00      O |m| 0.13 to 0.13 F |m| 0.07 to 0.13 Fe |m| 4.00 to 4.17 Pd |m| 0.13 to 0.30
↑ z2 xz yz x2-y2 xy, ↓ z2 yz xy     0.0264                    0.00      O |m| 0.13 to 0.13 F |m| 0.07 to 0.13 Fe |m| 4.00 to 4.17 Pd |m| 0.13 to 0.30

Occupation-matrix control in r²SCAN+U, polymorph S2, Pd with 9 electrons on two of the cell's eight Pd ions, over which the whole cell's energy is shared, while the others start as they last ended: 5 of 5 starts converged (the shell has 5 high-spin fillings), and the lowest 5 are listed
start                                  above lowest (eV an ion)  gap (eV)  moments (μB)
↑ z2 xz yz x2-y2 xy, ↓ z2 xz yz x2-y2  0.0000                    0.00      O |m| 0.12 to 0.12 F |m| 0.06 to 0.13 Fe |m| 3.97 to 4.17 Pd |m| 0.02 to 0.37
↑ z2 xz yz x2-y2 xy, ↓ z2 xz yz xy     0.0000                    0.00      O |m| 0.12 to 0.12 F |m| 0.06 to 0.13 Fe |m| 3.97 to 4.17 Pd |m| 0.02 to 0.37
↑ z2 xz yz x2-y2 xy, ↓ z2 xz x2-y2 xy  0.0736                    0.00      O |m| 0.13 to 0.13 F |m| 0.07 to 0.13 Fe |m| 4.00 to 4.17 Pd |m| 0.13 to 0.30
↑ z2 xz yz x2-y2 xy, ↓ xz yz x2-y2 xy  0.0788                    0.00      O |m| 0.13 to 0.13 F |m| 0.07 to 0.13 Fe |m| 4.00 to 4.17 Pd |m| 0.13 to 0.30
↑ z2 xz yz x2-y2 xy, ↓ z2 yz x2-y2 xy  0.0792                    0.00      O |m| 0.13 to 0.13 F |m| 0.07 to 0.13 Fe |m| 4.00 to 4.17 Pd |m| 0.13 to 0.30

U-ramping in r²SCAN+U, polymorph S2
share of U  E (eV)         gap (eV)
0           -125697.44948  0.0
0.1         -125694.63111  0.0
0.2         -125691.86897  0.0
0.4         -125686.5212   0.0
0.6         -125681.40075  0.0
0.8         -125676.50468  0.0
1           -125671.86915  0.0

The routes to the ground state at that U, polymorph S2. Each is named for its start, which the run is free to leave. The fillings tried have the nominal charge's count of electrons, or one within an electron of it. Where none of them beat the state that the search began with, an element's lowest filling is that state's
route                          E (eV)         gap (eV)  moments (μB)
lowest of all                  -125672.34045  0.0       O +0.13,+0.11,-0.13,-0.11 Fe |m| 3.95 to 4.15 Pd +0.17,-0.22,+0.22,-0.17,-0.21,+0.28,+0.21,-0.28
each element's lowest filling  -125671.71823  0.0       O +0.13,+0.13,+0.13,+0.13 F |m| 0.07 to 0.13 Fe |m| 4.00 to 4.17 Pd -0.13,-0.19,-0.19,-0.13,+0.22,+0.30,+0.22,+0.30
Our code's search              -125672.34045  0.0       O +0.13,+0.11,-0.13,-0.11 Fe |m| 3.95 to 4.15 Pd +0.17,-0.22,+0.22,-0.17,-0.21,+0.28,+0.21,-0.28
U-ramping                      -125671.86915  0.0       O +0.12,+0.12,+0.12,+0.12 F |m| 0.06 to 0.13 Fe |m| 3.97 to 4.17 Pd -0.05,-0.03,-0.03,-0.05,-0.37,+0.25,-0.37,+0.25

Unlike fillings after relaxation of the cell and atoms in r²SCAN+U+D4, polymorph S2. The spin orders are calculated on filling 1
state      atoms  volume (Å³ an atom)  space group  E (eV)         gap (eV)  moments (μB)
filling 1  50     14.264               P-1          -125675.91503  0.0       O +0.11,+0.14,+0.14,+0.11 F |m| 0.08 to 0.13 Fe |m| 4.00 to 4.20 Pd -0.14,-0.32,+0.33,-0.02,-0.23,+0.68,+0.13,-0.59
filling 2  50     13.778               P1           -125668.84052  0.0       O +0.10,+0.07,+0.07,+0.10 F |m| 0.02 to 0.12 Fe |m| 0.02 to 4.10 Pd +0.01,-0.13,+0.02,-0.13,-0.07,+0.07,-0.01,+0.10

The same in HSE06+D4, polymorph S2
state      E (eV)         gap (eV)  moments (μB)
filling 1  -125504.87267  0.0       O +0.16,+0.16,+0.16,+0.16 F |m| 0.09 to 0.16 Fe |m| 3.95 to 4.16 Pd -0.02,+0.00,+0.06,+0.12,-0.09,+0.62,+0.12,-0.50
filling 2  -125497.69182  0.0       O +0.13,+0.09,+0.08,+0.12 F |m| 0.03 to 0.15 Fe |m| 0.05 to 4.05 Pd +0.02,-0.05,+0.02,-0.04,+0.02,-0.00,-0.02,+0.02

The primitive cell to which the supercells and wavevectors below refer, and its spins, polymorph S2
a =   5.4274   0.0171   0.0071  (Å; length 5.427)
b =   2.5623   4.7792   0.0083  (Å; length 5.423)
c =   2.1012  -0.5082  27.5451  (Å; length 27.630)
element  fractional position   moment (μB)
Fe       0.8560 0.9588 0.3883  +4.02
Fe       0.5785 0.5709 0.0977  +4.00
Fe       0.3628 0.9631 0.8884  +4.00
Fe       0.0843 0.5753 0.5979  +4.02
Fe       0.5230 0.6122 0.3169  +4.18
Fe       0.7236 0.2698 0.7432  +4.20
Fe       0.0300 0.6177 0.8171  +4.18
Fe       0.9108 0.9163 0.1690  +4.18
Fe       0.2172 0.2642 0.2429  +4.20
Fe       0.4177 0.9218 0.6693  +4.18
Pd       0.4695 0.2675 0.4930  -0.32
Pd       0.9712 0.2665 0.9931  +0.33
Pd       0.9696 0.2675 0.4931  +0.69
Pd       0.4712 0.2666 0.9930  -0.59
smaller moments, which no order below turns over: Pd -0.14, Pd -0.23, Pd +0.14


The order that is called the lowest from here on, polymorph S2
uuuududduddddd in 100/010/001

Orders of polymorph S2 that are left out of that ranking and of the fit
supercell    spins                         above parallel (meV a primitive cell)  why
100/010/001  uuuuuddddududu                -236.304                               A shell's filling changed, in it or in its cell's parallel start.
100/011/002  duuduuddddududdduudduuuududu  -245.886                               A shell's filling changed, in it or in its cell's parallel start.
100/011/002  duuudddududdduududuuududuuuu  -28.264                                A shell's filling changed, in it or in its cell's parallel start.
101/011/002  udduuuuduuduudduuduuuudduddu  -364.297                               A shell's filling changed, in it or in its cell's parallel start.
101/011/002  ududududddududdudududuuuduuu  -579.475                               A shell's filling changed, in it or in its cell's parallel start.
101/011/002  uuuuduuuddduduuddduddduudddd  -454.108                               A shell's filling changed, in it or in its cell's parallel start.
200/010/001  udddudddudududduuudduuuududd  -436.425                               A shell's filling changed, in it or in its cell's parallel start.
200/010/001  uuudddduduuduuddddduuuuddddd  -528.915                               A shell's filling changed, in it or in its cell's parallel start.







The lowest order after its own relaxation in r²SCAN+U+D4, polymorph S2
state         atoms  volume (Å³ an atom)  space group  E (eV)        gap (eV)  moments (μB)
lowest order  50     14.398               P-1          -125676.7256  0.0       O +0.11,+0.11,+0.11,+0.11 Fe |m| 3.99 to 4.16 Pd -0.15,+0.32,+0.32,-0.15,-0.23,-0.60,-0.23,-0.60
runs in which some moments turned over or changed size, to under a third, and which so ended in another state than they started in: this one


Our DFT code, the lowest of the runs with spin–orbit coupling, polymorph S2. Fully relativistic potentials give this energy a zero of its own
Magnetization: |M| = 8.4383 μB,  M = (+0.5656, -7.3559, +4.0959) μB
E sigma→0 (E₀):  -125601.392755 eV
--- Hubbard shell moments (per corrected site; Tr N in electrons; μ in μ_B) ---
  shell 0 (Fe): Tr N=5.6025  μ_S=(+0.2988, -3.7571, +2.1161)  μ_L=(+0.0043, -0.0120, +0.0055)  μ=(+0.3031, -3.7692, +2.1216)
  shell 1 (Fe): Tr N=5.6025  μ_S=(+0.2988, -3.7572, +2.1161)  μ_L=(+0.0043, -0.0120, +0.0055)  μ=(+0.3031, -3.7692, +2.1216)
  shell 2 (Fe): Tr N=5.6025  μ_S=(+0.2988, -3.7572, +2.1161)  μ_L=(+0.0043, -0.0120, +0.0055)  μ=(+0.3031, -3.7692, +2.1216)
  shell 3 (Fe): Tr N=5.6025  μ_S=(+0.2988, -3.7571, +2.1161)  μ_L=(+0.0043, -0.0120, +0.0055)  μ=(+0.3031, -3.7692, +2.1216)
  shell 4 (Fe): Tr N=5.4961  μ_S=(-0.3055, +3.8431, -2.1641)  μ_L=(-0.0005, +0.0065, -0.0039)  μ=(-0.3060, +3.8496, -2.1680)
  (the other shells' lines are left out)



On the structure relaxed in HSE06+D4, polymorph S2 (50 atoms, P-1, 14.414 Å³ an atom). The gaps are between the points of a coarse k-mesh, and so are upper limits
method and order          E (eV)         gap (eV)  net moment (μB)  moments (μB)
HSE06+D4, lowest order    -125506.27139  0.0       8.44             O +0.15,+0.15,+0.15,+0.15 Fe |m| 3.92 to 4.11 Pd -0.02,+0.05,+0.05,-0.02,-0.06,-0.51,-0.06,-0.51
HSE06+D4, parallel spins  -125499.12906  0.0       38.66            O +0.16,+0.13,+0.14,+0.16 F |m| 0.05 to 0.16 Fe |m| 0.92 to 4.13 Pd +0.12,-0.10,+0.01,-0.13,+0.13,+0.41,+0.08,+0.57
runs in which some moments turned over or changed size, to under a third, and which so ended in another state than they started in: that relaxation; the second row
runs in which an ion fell to a lower spin than it had in that relaxation, so that their energies don't compare spin orders: the second row

The lowest order's own cell after that relaxation, and its moments over 0.3 μB, polymorph S2. Some moments turned over or were lost in that relaxation, so this is no longer the lowest order
a =   5.4036  -0.0206   0.0417  (Å; length 5.404)
b =   2.5179   4.7848   0.0102  (Å; length 5.407)
c =   2.2725  -0.6086  27.8363  (Å; length 27.936)
element  fractional position   moment (μB)
Fe       0.8448 0.9755 0.3911  +3.92
Fe       0.5959 0.5586 0.0951  +3.92
Fe       0.3449 0.9754 0.8911  +3.92
Fe       0.0959 0.5585 0.5951  +3.92
Fe       0.5208 0.6220 0.3186  -4.09
Fe       0.7204 0.2670 0.7431  +4.11
Fe       0.0208 0.6220 0.8186  -4.09
Fe       0.9200 0.9121 0.1675  -4.09
Fe       0.2204 0.2670 0.2431  +4.11
Fe       0.4200 0.9120 0.6675  -4.09
Pd       0.9704 0.2670 0.4931  -0.51
Pd       0.4704 0.2670 0.9931  -0.51

Our DFT code, HSE06+D4, polymorph S2: the lowest order once more, with slower mixing, since none of the final hybrid runs ended in it. It is on the structure that r²SCAN+U+D4 relaxed, at 500 eV and on a 3×3×1 k-mesh
Crystal: 50 atoms, lattice volume = 719.882 Å³
Magnetization: 8.4444 μB (266.2222 up, 257.7778 down)
Absolute magnetization: 48.8542 μB (∫|ρ↑−ρ↓|, with the PAW one-centre terms)
E sigma→0 (E₀):  -125505.917703 eV
gap on that mesh (eV): 0.000
element  moment in r²SCAN+U (μB)  in HSE06 (μB)
Fe       +3.99                    +3.92
Fe       +3.99                    +3.93
Fe       +3.99                    +3.93
Fe       +3.99                    +3.93
Fe       -4.14                    -4.10
Fe       +4.16                    +4.12
Fe       -4.14                    -4.10
Fe       -4.14                    -4.10
Fe       +4.16                    +4.12
Fe       -4.14                    -4.10
Pd       +0.32                    +0.14
Pd       +0.32                    +0.14
Pd       -0.60                    -0.44
Pd       -0.60                    -0.44
the r²SCAN+U+D4 relaxation, whose moments this run starts from, had already left that order, so this isn't a run of the lowest order itself

Starting structure, polymorph S3, as r²SCAN+rVV10 relaxed it
atoms  volume (Å³ an atom)
50     13.931

Our DFT code, linear response in r²SCAN+U, polymorph S3, in a first state, with U in = Fe 4.0 eV, Pd 4.0 eV, cell repeated 1×1×1
Crystal: 50 atoms, lattice volume = 696.556 Å³
Fe (atom 32 and its equivalents): n₀ = 5.6820, χ₀ = -0.3185 eV⁻¹, χ = -0.1194 eV⁻¹, U = 5.233 eV
Fe (atom 34 and its equivalents): n₀ = 5.6717, χ₀ = -0.3050 eV⁻¹, χ = -0.1176 eV⁻¹, U = 5.234 eV
Fe (atom 36 and its equivalents): n₀ = 5.5383, χ₀ = -0.1879 eV⁻¹, χ = -0.1029 eV⁻¹, U = 4.340 eV
Fe (atom 37 and its equivalents): n₀ = 5.6129, χ₀ = -1.1902 eV⁻¹, χ = -0.1204 eV⁻¹, U = 7.521 eV
Fe (atom 38 and its equivalents): n₀ = 5.5412, χ₀ = -0.2993 eV⁻¹, χ = -0.1123 eV⁻¹, U = 5.576 eV
Fe (atom 40 and its equivalents): n₀ = 5.6284, χ₀ = -1.6872 eV⁻¹, χ = -0.1249 eV⁻¹, U = 7.433 eV
Pd (atom 42 and its equivalents): n₀ = 9.2342, χ₀ = -0.2388 eV⁻¹, χ = -0.1127 eV⁻¹, U = 4.766 eV
Pd (atom 43 and its equivalents): n₀ = 9.2385, χ₀ = -0.2564 eV⁻¹, χ = -0.1139 eV⁻¹, U = 4.929 eV
(the other sites' lines are left out, though they count in each element's mean)

Our DFT code, linear response in r²SCAN+U, polymorph S3, in the lowest state of the search below, with U in = Fe 5.57 eV, Pd 4.5 eV, cell repeated 1×1×1
Crystal: 50 atoms, lattice volume = 696.556 Å³
Fe (atom 32 and its equivalents): n₀ = 5.6228, χ₀ = -0.2478 eV⁻¹, χ = -0.1093 eV⁻¹, U = 5.116 eV
Fe (atom 34 and its equivalents): n₀ = 5.6129, χ₀ = -0.2475 eV⁻¹, χ = -0.1096 eV⁻¹, U = 5.078 eV
Fe (atom 36 and its equivalents): n₀ = 5.4815, χ₀ = -0.1499 eV⁻¹, χ = -0.0884 eV⁻¹, U = 4.588 eV
Fe (atom 37 and its equivalents): n₀ = 5.5977, χ₀ = -1.7631 eV⁻¹, χ = -0.1095 eV⁻¹, U = 8.618 eV
Fe (atom 38 and its equivalents): n₀ = 5.4761, χ₀ = -0.1712 eV⁻¹, χ = -0.0922 eV⁻¹, U = 4.957 eV
Fe (atom 40 and its equivalents): n₀ = 5.6018, χ₀ = -1.8452 eV⁻¹, χ = -0.1151 eV⁻¹, U = 8.180 eV
Pd (atom 42 and its equivalents): n₀ = 9.2524, χ₀ = -0.2620 eV⁻¹, χ = -0.1068 eV⁻¹, U = 5.538 eV
Pd (atom 43 and its equivalents): n₀ = 9.2617, χ₀ = -0.2098 eV⁻¹, χ = -0.1068 eV⁻¹, U = 4.652 eV
(the other sites' lines are left out, though they count in each element's mean)



Occupation-matrix control in r²SCAN+U, polymorph S3, Fe with 6 electrons: 9 of 9 starts converged (the shell has 5 high-spin fillings), and the lowest 9 are listed
start                         above lowest (eV an ion)  gap (eV)  moments (μB)
↑ z2 xz yz x2-y2 xy, ↓ xz     0.0000                    0.00      O |m| 0.12 to 0.13 F |m| 0.06 to 0.13 Fe |m| 3.98 to 4.18 Pd |m| 0.05 to 0.42
↑ z2 xz yz x2-y2 xy, ↓ xy     0.0003                    0.00      O |m| 0.12 to 0.13 F |m| 0.06 to 0.13 Fe |m| 3.98 to 4.18 Pd |m| 0.05 to 0.42
↑ z2 xz yz x2-y2 xy, ↓ z2     0.0003                    0.00      O |m| 0.12 to 0.13 F |m| 0.06 to 0.13 Fe |m| 3.98 to 4.18 Pd |m| 0.05 to 0.42
↑ z2 xz yz x2-y2 xy, ↓ yz     0.0005                    0.00      O |m| 0.12 to 0.13 F |m| 0.06 to 0.13 Fe |m| 3.98 to 4.18 Pd |m| 0.05 to 0.42
↑ z2 xz yz x2-y2 xy, ↓ x2-y2  0.0112                    0.00      O |m| 0.13 to 0.14 F |m| 0.06 to 0.13 Fe |m| 3.99 to 4.18 Pd |m| 0.19 to 0.34
↑ z2 xz yz xy, ↓ yz xy        0.7765                    0.00      O |m| 0.09 to 0.13 F |m| 0.03 to 0.11 Fe |m| 0.19 to 4.18 Pd |m| 0.01 to 0.19
↑ z2 xz yz xy, ↓ xz xy        1.3953                    0.00      O |m| 0.01 to 0.13 Fe |m| 0.01 to 4.16 Pd |m| 0.01 to 0.13
↑ z2 yz xy, ↓ z2 yz xy        1.8258                    0.00      O |m| 0.01 to 0.12 Fe |m| 0.04 to 4.01 Pd |m| 0.06 to 0.31
↑ xz yz xy, ↓ xz yz xy        2.0280                    0.00      Fe |m| 0.00 to 0.96 Pd |m| 0.01 to 0.26

Occupation-matrix control in r²SCAN+U, polymorph S3, Pd with 8 electrons on four of the cell's eight Pd ions, over which the whole cell's energy is shared, while the others start as they last ended: 12 of 12 starts converged (the shell has 10 high-spin fillings), and the lowest 10 are listed. Heights are counted from the state that the search began with, which lies below them all
start                               above lowest (eV an ion)  gap (eV)  moments (μB)
↑ z2 xz yz x2-y2 xy, ↓ xz yz xy     0.0254                    0.00      O |m| 0.13 to 0.13 F |m| 0.07 to 0.13 Fe |m| 4.01 to 4.18 Pd |m| 0.21 to 0.31
↑ z2 xz yz x2-y2 xy, ↓ yz x2-y2 xy  0.0274                    0.00      O |m| 0.13 to 0.14 F |m| 0.06 to 0.13 Fe |m| 3.99 to 4.18 Pd |m| 0.19 to 0.34
↑ z2 xz yz x2-y2 xy, ↓ xz x2-y2 xy  0.0282                    0.00      O |m| 0.13 to 0.14 F |m| 0.06 to 0.13 Fe |m| 3.99 to 4.18 Pd |m| 0.19 to 0.34
↑ z2 xz yz x2-y2 xy, ↓ xz yz x2-y2  0.0282                    0.00      O |m| 0.13 to 0.14 F |m| 0.06 to 0.13 Fe |m| 3.99 to 4.18 Pd |m| 0.19 to 0.34
↑ z2 xz yz x2-y2 xy, ↓ z2 x2-y2 xy  0.0282                    0.00      O |m| 0.13 to 0.14 F |m| 0.06 to 0.13 Fe |m| 3.99 to 4.18 Pd |m| 0.19 to 0.34
↑ z2 xz yz x2-y2 xy, ↓ z2 yz xy     0.0282                    0.00      O |m| 0.13 to 0.14 F |m| 0.06 to 0.13 Fe |m| 3.99 to 4.18 Pd |m| 0.19 to 0.34
↑ z2 xz yz x2-y2 xy, ↓ z2 xz x2-y2  0.0282                    0.00      O |m| 0.13 to 0.14 F |m| 0.06 to 0.13 Fe |m| 3.99 to 4.18 Pd |m| 0.19 to 0.34
↑ z2 xz yz x2-y2 xy, ↓ z2 xz xy     0.0282                    0.00      O |m| 0.13 to 0.14 F |m| 0.06 to 0.13 Fe |m| 3.99 to 4.18 Pd |m| 0.19 to 0.34
↑ z2 xz yz x2-y2 xy, ↓ z2 xz yz     0.0282                    0.00      O |m| 0.13 to 0.14 F |m| 0.06 to 0.13 Fe |m| 3.99 to 4.18 Pd |m| 0.19 to 0.34
↑ xz yz x2-y2 xy, ↓ xz yz x2-y2 xy  0.0282                    0.00      O |m| 0.13 to 0.14 F |m| 0.06 to 0.13 Fe |m| 3.99 to 4.18 Pd |m| 0.19 to 0.34

Occupation-matrix control in r²SCAN+U, polymorph S3, Pd with 9 electrons on four of the cell's eight Pd ions, over which the whole cell's energy is shared, while the others start as they last ended: 5 of 5 starts converged (the shell has 5 high-spin fillings), and the lowest 5 are listed. Heights are counted from the state that the search began with, which lies below them all
start                                  above lowest (eV an ion)  gap (eV)  moments (μB)
↑ z2 xz yz x2-y2 xy, ↓ z2 xz yz x2-y2  0.0148                    0.00      O |m| 0.12 to 0.14 F |m| 0.06 to 0.13 Fe |m| 3.99 to 4.18 Pd |m| 0.03 to 0.41
↑ z2 xz yz x2-y2 xy, ↓ z2 xz yz xy     0.0148                    0.00      O |m| 0.12 to 0.14 F |m| 0.06 to 0.13 Fe |m| 3.99 to 4.18 Pd |m| 0.03 to 0.41
↑ z2 xz yz x2-y2 xy, ↓ xz yz x2-y2 xy  0.0282                    0.00      O |m| 0.13 to 0.14 F |m| 0.06 to 0.13 Fe |m| 3.99 to 4.18 Pd |m| 0.19 to 0.34
↑ z2 xz yz x2-y2 xy, ↓ z2 yz x2-y2 xy  0.0282                    0.00      O |m| 0.13 to 0.14 F |m| 0.06 to 0.13 Fe |m| 3.99 to 4.18 Pd |m| 0.19 to 0.34
↑ z2 xz yz x2-y2 xy, ↓ z2 xz x2-y2 xy  0.0282                    0.00      O |m| 0.13 to 0.14 F |m| 0.06 to 0.13 Fe |m| 3.99 to 4.18 Pd |m| 0.19 to 0.34

U-ramping in r²SCAN+U, polymorph S3
share of U  E (eV)         gap (eV)
0           -125695.98572  0.0
0.1         -125692.85206  0.0
0.2         -125689.79642  0.0
0.4         -125683.91001  0.0
0.6         -125678.31021  0.0
0.8         -125673.00021  0.0
1           -125667.99583  0.0

The routes to the ground state at that U, polymorph S3. Each is named for its start, which the run is free to leave. The fillings tried have the nominal charge's count of electrons, or one within an electron of it. Where none of them beat the state that the search began with, an element's lowest filling is that state's
route                          E (eV)         gap (eV)  moments (μB)
lowest of all                  -125670.24438  0.0       O +0.12,+0.12,-0.11,-0.11 Fe |m| 3.95 to 4.16 Pd +0.22,+0.23,+0.23,+0.22,-0.22,-0.32,-0.22,-0.32
each element's lowest filling  -125669.61052  0.0       O +0.14,+0.14,+0.13,+0.13 F |m| 0.06 to 0.13 Fe |m| 3.99 to 4.18 Pd -0.19,-0.20,-0.20,-0.19,+0.23,+0.33,+0.23,+0.33
Our code's search              -125670.24438  0.0       O +0.12,+0.12,-0.11,-0.11 Fe |m| 3.95 to 4.16 Pd +0.22,+0.23,+0.23,+0.22,-0.22,-0.32,-0.22,-0.32
U-ramping                      -125667.99583  0.0       O +0.13,+0.13,+0.10,+0.10 F |m| 0.05 to 0.13 Fe |m| 0.29 to 4.17 Pd -0.10,+0.07,+0.07,-0.10,-0.36,+0.27,-0.36,+0.27

Unlike fillings after relaxation of the cell and atoms in r²SCAN+U+D4, polymorph S3. The spin orders are calculated on filling 1
state      atoms  volume (Å³ an atom)  space group  E (eV)         gap (eV)  moments (μB)
filling 1  50     14.343               P-1          -125674.26678  0.0       O +0.11,+0.11,+0.11,+0.11 F |m| 0.11 to 0.13 Fe |m| 4.00 to 4.21 Pd -0.20,-0.16,-0.16,-0.20,-0.59,+0.66,-0.59,+0.66
filling 2  50     14.155               P1           -125666.61944  0.0       O +0.11,+0.09,+0.12,+0.07 F |m| 0.02 to 0.12 Fe |m| 0.02 to 4.11 Pd -0.05,-0.11,-0.05,-0.00,-0.10,+0.33,-0.30,+0.14

The same in HSE06+D4, polymorph S3
state      E (eV)         gap (eV)  moments (μB)
filling 1  -125504.63883  0.0       O +0.14,+0.14,+0.14,+0.14 F |m| 0.12 to 0.16 Fe |m| 3.92 to 4.17 Pd -0.07,+0.02,+0.02,-0.07,-0.41,+0.45,-0.41,+0.45
filling 2  -125497.31174  0.0       O +0.14,+0.10,+0.12,+0.09 F |m| 0.04 to 0.14 Fe |m| 0.13 to 4.06 Pd +0.05,+0.05,+0.05,+0.06,+0.06,+0.03,+0.07,+0.03

The primitive cell to which the supercells and wavevectors below refer, and its spins, polymorph S3
a =   5.4410   0.0827   0.1017  (Å; length 5.443)
b =   2.5354   4.8163  -0.0024  (Å; length 5.443)
c =   2.9813   1.2114  27.6299  (Å; length 27.817)
element  fractional position   moment (μB)
Fe       0.2845 0.2036 0.8552  +4.00
Fe       0.7160 0.7974 0.1447  +4.00
Fe       0.2839 0.2040 0.3553  +4.00
Fe       0.7168 0.7969 0.6446  +4.00
Fe       0.8801 0.8537 0.9264  +4.19
Fe       0.5004 0.5004 0.5000  +4.21
Fe       0.8800 0.8538 0.4265  +4.19
Fe       0.1204 0.1473 0.0735  +4.19
Fe       0.5003 0.5005 1.0000  +4.21
Fe       0.1208 0.1470 0.5734  +4.19
Pd       0.9992 0.0015 0.2501  -0.59
Pd       0.5014 0.4995 0.7499  +0.66
Pd       0.0014 0.9994 0.7499  -0.59
Pd       0.4993 0.5014 0.2500  +0.66
smaller moments, which no order below turns over: Pd -0.20, Pd -0.16, Pd -0.16, Pd -0.20
The search's lowest state has them antiparallel. They are parallel in all that follows, which therefore isn't the ground state.

Collinear spin orders in r²SCAN+U, polymorph S3: the lowest 14 of 20, each against parallel spins in its own supercell (rows of the matrix on the primitive cell)
supercell    spins                         above parallel (meV a primitive cell)  gap (eV)
100/010/001  uuuududduddddd                -1303.397                              0.00
100/010/001  uuuududduddddd                -1303.397                              0.00
100/010/001  udduduuuududdu                -1126.246                              0.00
100/010/001  uuuuuduududddd                -951.128                               0.00
100/010/001  uuuudddddddddd                -944.531                               0.00
100/011/002  uudddududddddddduuuuuuduuuuu  -932.171                               0.42
101/011/002  uuuudduuuduuuudddddudddddddd  -813.203                               0.00
101/011/002  dudduududuudduudduddududduud  -765.721                               0.00
101/011/002  udduuuuduuduudduuduuuudduddu  -753.871                               0.00
100/011/002  duduuuudddduudududduduuuuudd  -719.063                               0.14
100/010/001  ududduduuuudud                -704.977                               0.00
101/011/002  uduuuuuududduddduddddudddudu  -702.733                               0.00
100/010/001  uuuuududddddud                -689.439                               0.00
101/011/002  uduuuududdduuddddddduduuuddu  -688.761                               0.00

The order that is called the lowest from here on, polymorph S3
uuuududduddddd in 100/010/001

Orders of polymorph S3 that are left out of that ranking and of the fit
supercell    spins                         above parallel (meV a primitive cell)  why
100/010/001  uuuuuduudududu                -767.021                               A shell's filling changed, in it or in its cell's parallel start.
100/010/001  uuuududdududud                -872.501                               A shell's filling changed, in it or in its cell's parallel start.
100/010/001  uuuududduddudu                -1120.678                              A shell's filling changed, in it or in its cell's parallel start.
100/011/002  dududuuudddduuudduuuddduuudd  -753.785                               A shell's filling changed, in it or in its cell's parallel start.
100/011/002  uddududuududuuduududdddduuud  -714.340                               A shell's filling changed, in it or in its cell's parallel start.
200/010/001  ddududuuuudddduduudduddduudu  -671.586                               A shell's filling changed, in it or in its cell's parallel start.
100/011/002  ududduduuuuuduuududduududdud  -897.331                               A shell's filling changed, in it or in its cell's parallel start.
101/011/002  uddddduuuuuuddduuuuuduuudduu  -433.968                               A shell's filling changed, in it or in its cell's parallel start.
100/010/001  uuuuuuuuuuudud                -151.821                               A shell's filling changed, in it or in its cell's parallel start.
101/011/002  duuddduuuddduuuduuuuudduuudd  -559.535                               A shell's filling changed, in it or in its cell's parallel start.
